# A search for the first reaction for F2-1: KEr3Te3Br18Cl4

Its self-consistent runs, the preliminary ones and those for corrections included. Energies and band edges depend on the cutoff and k-points, and different programs and functionals share no zero
| Program | Functional | Cutoff (eV) | Cell | Å³/atom | k-points | Energy (eV) | Pressure (GPa) | Largest force (eV/Å) |
| --- | --- | --- | --- | --- | --- | --- | --- | --- |
| VASP | r2scan+rvv10 (spin, 4f in the core) | 500 | Er2Br6 | 36.681 | 10 | −162.63798 |  | 0.2504 |
| VASP | r2scan+rvv10 (4f in the core) | 600 | Er2Br6 | 33.720 | 7 | −162.73035 | −0.065 | 0.0127 |
| VASP | r2scan+rvv10 (4f in the core) | 600 | Er2Br6 | 33.720 | 27 | −162.73119 | −0.051 | 0.0097 |
| VASP | r2scan+rvv10 (spin) | 500 | Te8Br32 | 38.588 | 3 | −635.62979 |  | 0.2356 |
| VASP | r2scan+rvv10 | 600 | Te8Br32 | 34.014 | 2 | −636.21921 | 0.035 | 0.0080 |
| VASP | r2scan+rvv10 | 600 | Te8Br32 | 34.014 | 8 | −636.24341 | 0.040 | 0.0111 |
| VASP | r2scan+rvv10 (spin) | 500 | K4Te2Br12 | 34.653 | 5 | −260.71910 |  | 0.0195 |
| VASP | r2scan+rvv10 | 600 | K4Te2Br12 | 33.232 | 4 | −260.75642 | 0.010 | 0.0034 |
| VASP | r2scan+rvv10 | 600 | K4Te2Br12 | 33.232 | 14 | −260.78204 | −0.003 | 0.0205 |
| VASP | r2scan+rvv10 (spin, 4f in the core) | 500 | K4Er8Cl28 | 27.837 | 3 | −567.49404 |  | 0.2102 |
| VASP | r2scan+rvv10 (4f in the core) | 600 | K4Er8Cl28 | 26.105 | 3 | −567.82445 | 0.020 | 0.0193 |
| VASP | r2scan+rvv10 (4f in the core) | 600 | K4Er8Cl28 | 26.105 | 11 | −567.82584 | 0.078 | 0.0174 |
| VASP | r2scan+rvv10 (spin, 4f in the core) | 500 | Er2Cl2O2 | 19.335 | 8 | −111.56473 |  | 0.1177 |
| VASP | r2scan+rvv10 (4f in the core) | 600 | Er2Cl2O2 | 18.593 | 8 | −111.58899 | 0.043 | 0.0066 |
| VASP | r2scan+rvv10 (4f in the core) | 600 | Er2Cl2O2 | 18.593 | 35 | −111.58917 | 0.101 | 0.0095 |
| VASP | r2scan+rvv10 (spin) | 500 | Te8Br32 | 38.497 | 3 | −635.52437 |  | 0.1751 |
| VASP | r2scan+rvv10 | 600 | Te8Br32 | 33.785 | 3 | −636.17163 | 0.033 | 0.0185 |
| VASP | r2scan+rvv10 | 600 | Te8Br32 | 33.849 | 3 | −636.17417 | −0.003 | 0.0066 |
| VASP | r2scan+rvv10 | 600 | Te8Br32 | 33.849 | 8 | −636.21230 | 0.003 | 0.0290 |
| VASP | r2scan+rvv10 (spin, 4f in the core) | 500 | Br2Cl4Er2 | 35.905 | 10 | −136.10781 |  | 0.0466 |
| VASP | r2scan+rvv10 (4f in the core) | 600 | Br2Cl4Er2 | 30.616 | 8 | −136.28918 | −0.021 | 0.0071 |
| VASP | r2scan+rvv10 (4f in the core) | 600 | Br2Cl4Er2 | 30.541 | 8 | −136.28921 | 0.001 | 0.0014 |
| VASP | r2scan+rvv10 (4f in the core) | 600 | Br2Cl4Er2 | 30.541 | 33 | −136.29337 | 0.042 | 0.0030 |
| VASP | r2scan+rvv10 (spin, 4f in the core) | 500 | Er2Br2O2 | 20.443 | 12 | −124.77765 |  | 0.0135 |
| VASP | r2scan+rvv10 (4f in the core) | 600 | Er2Br2O2 | 19.707 | 9 | −124.79355 | −0.004 | 0.0031 |
| VASP | r2scan+rvv10 (4f in the core) | 600 | Er2Br2O2 | 19.707 | 30 | −124.79451 | −0.002 | 0.0035 |
| VASP | r2scan+rvv10 (spin, 4f in the core) | 500 | K8Er4Cl20 | 26.873 | 5 | −396.04319 |  | 0.2177 |
| VASP | r2scan+rvv10 (4f in the core) | 600 | K8Er4Cl20 | 25.566 | 3 | −396.29179 | −0.057 | 0.0075 |
| VASP | r2scan+rvv10 (4f in the core) | 600 | K8Er4Cl20 | 25.566 | 10 | −396.29596 | 0.077 | 0.0052 |
